# Local structure and the atoms' vibrations: Sr3V5F26, polymorph S4

The nominal charges in Sr3V5F26 are Sr +2, V +4 and F -1.

Local structure and the atoms' vibrations of polymorph S4: near contacts, from the learned potential's harmonic phonons
| Pair | Contacts in the primitive cell | Mean length (Å) | Static variance (Å²) | Thermal σ² at 20 K (Å²) | At 300 K | Range of lengths (Å) | Range of σ² at 300 K |
| --- | --- | --- | --- | --- | --- | --- | --- |
| V–F | 30 | 1.844 | 0.0062 | 0.0022 | 0.0028 | 1.716 to 1.989 | 0.0018 to 0.0048 |
| Sr–F from 2.40 Å | 23 | 2.523 | 0.0082 | 0.0045 | 0.0130 | 2.396 to 2.785 | 0.0069 to 0.0388 |
| Sr–F from 3.04 Å | 1 | 3.045 | 0.0000 | 0.0104 | 0.0634 | 3.045 to 3.045 | 0.0634 to 0.0634 |

The atoms' vibrations in S4, where β is the reduced partition function ratio for a nominal isotope one unit heavier than the element's mean mass
| Element | Kinetic energy at 300 K (meV) | Mean force constant (N/m) | 1000 ln β per mass unit at 300 K | At 600 K |
| --- | --- | --- | --- | --- |
| F | 47.79 | 151 | 17.43 | 4.70 |
| V | 51.78 | 596 | 9.68 | 2.65 |
| Sr | 40.26 | 105 | 0.65 | 0.16 |

Limits and warnings
The motion is harmonic, so the peaks are symmetric. These values have no error bar of their own.
The potential has no spins, so magnetic order, its heat capacity and its coupling to the lattice are left out.
In S4 55% of the rms force at 600 K isn't harmonic, so its values at that temperature and above are rough.
For Sr in S4 40% of the rms force isn't harmonic at 300 K, so that element's motion is rough from there.
No separate long-range electric term is added to the phonons, so the splitting of longitudinal from transverse optical modes is missing at Γ and rough near it.

Wall time and hardware
The phonons, the pair distributions and the neutron spectra together, in the learned potential, for S4 (34 atoms in the cell): 55 s on one H100 and 20 CPU cores, both shared with up to five other calculations.


Relaxed in the learned potential, S4 has the same structure as S33 and S42, with no atom over 0.01 Å from its counterpart. So
  these values are that one structure's, and can't tell those polymorphs apart.